# The study of a defect in HSE06 for F1-1: LiInAgAuI6

Its self-consistent runs, the preliminary ones and those for corrections included. Energies and band edges depend on the cutoff and k-points, and different programs and functionals share no zero. A gap that is reported also takes in k-points off these meshes
| Program | Functional | Cutoff (eV) | Cell | Å³/atom | k-points | Energy (eV) | Band edges on its mesh (eV) | Pressure (GPa) | Largest force (eV/Å) |
| --- | --- | --- | --- | --- | --- | --- | --- | --- | --- |
| Our DFT code | r2scan+rvv10 | 500 | Li2Ag2Au2In2I12 | 37.026 | 7 | −143477.96490 | 4.8692 6.9580 | −0.126 | 0.0210 |
| Our DFT code | r2scan+rvv10 | 500 | Li2Ag2Au2In2I12 | 36.749 | 7 | −143477.96746 | 4.9585 7.0542 | −0.001 | 0.0005 |
| Our DFT code | r2scan+rvv10 | 500 | Li2Ag2Au2In2I12 | 36.749 | 31 | −143477.96835 | 4.9584 7.0542 | −0.001 | 0.0011 |
| Our DFT code | r2scan (the frozen core as stored) | 500 | Li2Ag2Au2In2I12 | 36.749 | 10 | −143517.31485 | 4.9744 7.0926 | 0.749 | 0.0310 |
| Our DFT code | r2scan (the frozen core as stored) | 500 | Li2Ag2Au2In2I12 | 36.749 | 31 | −143517.31586 | 4.9743 7.0926 | 0.748 | 0.0309 |
| Our DFT code | r2scan (the frozen core as stored) | 500 | Li2Ag2Au2In2I12 | 36.749 | 31 | −143517.31586 | 4.9743 7.0926 |  |  |
| Our DFT code | hse06 (the frozen core as stored) | 500 | Li2Ag2Au2In2I12 | 36.749 | 5 | −143327.73442 | 4.4665 7.2709 |  |  |
| Our DFT code | r2scan (the frozen core as stored) | 500 | Li2Ag2Au2In2I12 | 36.749 | 16 | −143517.31584 | 4.9415 7.0926 | 0.748 | 0.0309 |
| VASP | r2scan | 330 | Li2Ag2Au2In2I12 | 36.749 | 16 | −500.64777 |  | 0.577 | 0.0406 |
| VASP | r2scan+rvv10 | 330 | Li2Ag2Au2In2I12 | 36.749 | 16 | −495.55486 |  | −0.044 | 0.0221 |
| Our DFT code | r2scan | 500 | Li2Ag2Au2In2I12 | 36.749 | 10 | −143517.33190 | 4.9745 7.0946 | 0.750 | 0.0312 |
| Our DFT code | r2scan | 500 | Li2Ag2Au2In2I12 | 36.749 | 31 | −143517.33291 | 4.9744 7.0946 | 0.749 | 0.0311 |
| Our DFT code | r2scan | 500 | Li2Ag2Au2In2I12 | 36.749 | 10 | −143517.33190 | 4.9745 7.0946 |  |  |
| Our DFT code | r2scan | 500 | Li2Ag2Au2In2I12 | 36.749 | 13 | −143517.33276 | 4.9744 7.0946 |  |  |

Its other runs
| Program | Run | Functional | Cutoff or basis | Atoms | k-mesh | Charge | Energy (eV) | Levels round the gap (eV) |
| --- | --- | --- | --- | --- | --- | --- | --- | --- |
| VASP | supercell | pbesol | 300 eV | 60 | one point |  | −164.08210 | 2.017 2.115 4.068 4.094 |
| VASP | supercell | pbesol | 300 eV | 59 | one point | -1 | −157.74657 | 2.022 2.124 3.889 3.926 |
| VASP | supercell | pbesol | 300 eV | 59 | one point | -1 | −157.53004 | 1.970 2.007 3.892 3.945 |
| VASP | supercell | pbesol | 300 eV | 59 | one point | -1 | −157.69746 | 2.079 2.117 3.885 3.909 |
| VASP | supercell | pbesol | 300 eV | 59 | one point | -1 | −157.53200 | 1.967 2.004 3.893 3.945 |
| VASP | supercell | pbesol | 300 eV | 59 | one point | +1 | −161.95967 | 1.905 1.963 2.072 3.961 |
| VASP | supercell | pbesol | 300 eV | 59 | one point | +1 | −161.94598 | 1.892 1.948 2.055 3.952 |
| VASP | supercell | pbesol | 300 eV | 59 | one point | +1 | −161.90744 | 1.877 2.026 3.983 4.035; 1.802 1.883 1.960 2.204 |
| VASP | supercell | pbesol | 300 eV | 59 | one point | -1 | −157.75182 | 2.039 2.134 3.876 3.908 |
| VASP | supercell | pbesol | 300 eV | 59 | one point |  | −159.82840 | 1.867 1.960 3.974 4.029; 1.865 1.913 2.021 3.977 |
| VASP | supercell | pbesol | 300 eV | 59 | one point |  | −159.89387 | 2.035 2.119 3.946 3.981; 1.965 2.089 2.238 3.952 |
| VASP | supercell | pbesol | 300 eV | 59 | one point |  | −159.82591 | 1.877 1.973 3.963 4.010; 1.879 1.923 2.033 3.965 |
| VASP | supercell | r2scan+rvv10 | 330 eV | 60 | one point |  | −1486.73172 | 1.993 2.087 4.473 4.474 |
| VASP | supercell | r2scan+rvv10 | 330 eV | 59 | one point | -1 | −1462.54486 | 2.021 2.120 4.294 4.323 |
| VASP | supercell | r2scan+rvv10 | 330 eV | 59 | one point | +1 | −1466.59146 | 1.881 1.950 2.051 4.318 |
| VASP | supercell | r2scan+rvv10 | 330 eV | 59 | one point |  | −1464.60063 | 1.972 2.101 4.330 4.386; 1.960 2.100 2.292 4.344 |
| VASP | supercell distorted for a carrier | pbesol | 300 eV | 59 | one point | -1 | −157.66436 | 2.133 2.302 3.850 3.876 |
| VASP | supercell distorted for a carrier | pbesol | 300 eV | 59 | one point | -1 | −157.67149 | 2.135 2.298 3.851 3.877 |
| VASP | supercell distorted for a carrier | pbesol | 300 eV | 59 | one point | -1 | −157.66158 | 2.131 2.314 3.848 3.874 |
| VASP | supercell distorted for a carrier | pbesol | 300 eV | 59 | one point | -1 | −157.62960 | 2.131 2.339 3.849 3.875 |
| VASP | supercell distorted for a carrier | pbesol | 300 eV | 59 | one point | -1 | −157.64662 | 2.135 2.327 3.844 3.871 |
| VASP | supercell distorted for a carrier | r2scan+rvv10 | 330 eV | 59 | one point | -1 | −1462.44882 | 2.119 2.323 4.237 4.268 |
| VASP | supercell | pbesol | 300 eV | 59 | one point | -1 | −157.75784 | 2.027 2.129 3.887 3.919 |
| VASP | supercell | pbesol | 300 eV | 60 | one point |  | −164.07906 | 2.009 2.103 4.074 4.098 |
| VASP | supercell | hse06 | 330 eV | 59 | one point | +1 | −175.38542 | 1.491 1.590 1.861 4.485 |
| VASP | supercell | hse06 | 330 eV | 60 | one point |  | −177.96365 | 1.543 1.647 4.685 4.704 |
| VASP | supercell | hse06 | 330 eV | 59 | one point |  | −173.72140 | 1.526 1.676 4.520 4.614; 1.524 1.674 2.285 4.537 |
| VASP | supercell | hse06 | 330 eV | 59 | one point | -1 | −171.85366 | 1.590 1.683 4.511 4.545 |
